# Phonons of S1 in DFT: GdTlSnS4

Calculated with VASP (r²SCAN+rVV10) and phonopy.

## The displacements

| Run | Atom | Displacement (Å) | Energy above the undisplaced cell (meV) | Restoring force over displacement (eV/Å²) | Electronic steps |
| --- | --- | --- | --- | --- | --- |
| 1 | S 1 | −0.0112 0.0000 −0.0166 | 2.14 | 8.200 | 54 |
| 2 | S 1 | 0.0000 −0.0200 0.0000 | 1.19 | 5.784 | 54 |
| 3 | S 3 | −0.0112 0.0000 −0.0166 | 1.80 | 9.256 | 54 |
| 4 | S 3 | 0.0000 −0.0200 0.0000 | 0.43 | 1.938 | 53 |
| 5 | S 5 | −0.0112 0.0000 −0.0166 | 1.08 | 7.665 | 53 |
| 6 | S 5 | 0.0000 −0.0200 0.0000 | 2.30 | 8.819 | 53 |
| 7 | S 9 | −0.0112 0.0000 −0.0166 | 0.35 | 7.899 | 48 |
| 8 | S 9 | 0.0000 −0.0200 0.0000 | 1.39 | 3.749 | 53 |
| 9 | S 11 | −0.0112 0.0000 −0.0166 | 1.35 | 7.529 | 53 |
| 10 | S 11 | 0.0000 −0.0200 0.0000 | 2.14 | 7.690 | 53 |
| 11 | S 15 | −0.0112 0.0000 −0.0166 | 0.18 | 6.536 | 59 |
| 12 | S 15 | 0.0000 −0.0200 0.0000 | 1.18 | 7.799 | 53 |
| 13 | S 17 | −0.0112 0.0000 −0.0166 | 2.09 | 5.638 | 55 |
| 14 | S 17 | 0.0000 −0.0200 0.0000 | 1.94 | 9.439 | 54 |
| 15 | S 21 | −0.0112 0.0000 −0.0166 | 0.67 | 3.393 | 53 |
| 16 | S 21 | 0.0000 −0.0200 0.0000 | 2.07 | 10.504 | 54 |
| 17 | Sn 33 | −0.0112 0.0000 −0.0166 | 2.97 | 15.633 | 53 |
| 18 | Sn 33 | 0.0000 −0.0200 0.0000 | 2.05 | 12.978 | 54 |
| 19 | Sn 35 | −0.0112 0.0000 −0.0166 | 2.55 | 11.893 | 53 |
| 20 | Sn 35 | 0.0000 −0.0200 0.0000 | 2.86 | 10.082 | 53 |
| 21 | Gd 41 | −0.0112 0.0000 −0.0166 | 3.98 | 8.518 | 54 |
| 22 | Gd 41 | 0.0000 −0.0200 0.0000 | 2.34 | 7.385 | 54 |
| 23 | Gd 45 | −0.0112 0.0000 −0.0166 | 1.03 | 7.405 | 40 |
| 24 | Gd 45 | 0.0000 −0.0200 0.0000 | 2.17 | 7.184 | 53 |
| 25 | Tl 49 | −0.0112 0.0000 −0.0166 | 0.19 | 1.837 | 54 |
| 26 | Tl 49 | 0.0000 −0.0200 0.0000 | 0.21 | 1.879 | 53 |
| 27 | Tl 53 | −0.0112 0.0000 −0.0166 | 0.52 | 2.146 | 54 |
| 28 | Tl 53 | 0.0000 −0.0200 0.0000 | 0.47 | 1.273 | 51 |
| 29 | S 1 | 0.0112 0.0000 0.0166 | 1.14 | 8.049 | 53 |
| 30 | S 1 | 0.0000 0.0200 0.0000 | 1.16 | 5.829 | 88 |
| 31 | S 3 | 0.0112 0.0000 0.0166 | 2.04 | 9.834 | 54 |
| 32 | S 3 | 0.0000 0.0200 0.0000 | 0.37 | 1.930 | 54 |
| 33 | S 5 | 0.0112 0.0000 0.0166 | 1.98 | 7.492 | 54 |
| 34 | S 5 | 0.0000 0.0200 0.0000 | 1.23 | 8.937 | 53 |
| 35 | S 9 | 0.0112 0.0000 0.0166 | 2.86 | 8.004 | 53 |
| 36 | S 9 | 0.0000 0.0200 0.0000 | 0.09 | 3.840 | 54 |
| 37 | S 11 | 0.0112 0.0000 0.0166 | 1.68 | 7.649 | 54 |
| 38 | S 11 | 0.0000 0.0200 0.0000 | 0.97 | 7.745 | 54 |
| 39 | S 15 | 0.0112 0.0000 0.0166 | 2.49 | 6.608 | 54 |
| 40 | S 15 | 0.0000 0.0200 0.0000 | 1.94 | 7.661 | 55 |
| 41 | S 17 | 0.0112 0.0000 0.0166 | 0.18 | 5.515 | 55 |
| 42 | S 17 | 0.0000 0.0200 0.0000 | 1.88 | 9.536 | 54 |
| 43 | S 21 | 0.0112 0.0000 0.0166 | 0.74 | 3.477 | 55 |
| 44 | S 21 | 0.0000 0.0200 0.0000 | 2.27 | 11.153 | 53 |
| 45 | Sn 33 | 0.0112 0.0000 0.0166 | 3.24 | 15.189 | 53 |
| 46 | Sn 33 | 0.0000 0.0200 0.0000 | 3.27 | 13.460 | 53 |
| 47 | Sn 35 | 0.0112 0.0000 0.0166 | 2.21 | 11.776 | 52 |
| 48 | Sn 35 | 0.0000 0.0200 0.0000 | 1.17 | 10.065 | 55 |
| 49 | Gd 41 | 0.0112 0.0000 0.0166 | −0.56 | 8.452 | 54 |
| 50 | Gd 41 | 0.0000 0.0200 0.0000 | 0.59 | 7.050 | 53 |
| 51 | Gd 45 | 0.0112 0.0000 0.0166 | 2.06 | 7.599 | 53 |
| 52 | Gd 45 | 0.0000 0.0200 0.0000 | 0.70 | 7.245 | 54 |
| 53 | Tl 49 | 0.0112 0.0000 0.0166 | 0.59 | 1.836 | 54 |
| 54 | Tl 49 | 0.0000 0.0200 0.0000 | 0.56 | 2.036 | 86 |
| 55 | Tl 53 | 0.0112 0.0000 0.0166 | 0.32 | 2.028 | 54 |
| 56 | Tl 53 | 0.0000 0.0200 0.0000 | 0.08 | 1.306 | 54 |

## The run that the report quotes

```
DAV:  47    -0.125468319697E+04   -0.62807E-05   -0.64069E-05  5104   0.215E-02    0.394E-02
DAV:  48    -0.125468320045E+04   -0.34833E-05   -0.50025E-05  5040   0.220E-02    0.325E-02
DAV:  49    -0.125468320282E+04   -0.23766E-05   -0.38802E-05  4896   0.198E-02    0.374E-02
DAV:  50    -0.125468320514E+04   -0.23135E-05   -0.30378E-05  4792   0.173E-02    0.375E-02
DAV:  51    -0.125468320708E+04   -0.19425E-05   -0.23741E-05  4728   0.161E-02    0.372E-02
DAV:  52    -0.125468320844E+04   -0.13633E-05   -0.18685E-05  4680   0.147E-02    0.345E-02
DAV:  53    -0.125468320965E+04   -0.12044E-05   -0.14758E-05  4656   0.136E-02
   1 F= -.12546832E+04 E0= -.12546832E+04  d E =-.245898E-25  mag=    56.0000
```

```
  FREE ENERGIE OF THE ION-ELECTRON SYSTEM (eV)
  ---------------------------------------------------
  free  energy   TOTEN  =     -1254.68320965 eV

  energy  without entropy=    -1254.68320965  energy(sigma->0) =    -1254.68320965
 POSITION                                       TOTAL-FORCE (eV/Angst)
 -----------------------------------------------------------------------------------
      0.00000    -13.01285    -10.08423        -0.000141      0.001719      0.031889
     -3.80397    -13.01285    -10.08423        -0.000142      0.001906      0.032671
     -1.90198     -5.77495     -2.11612         0.000032      0.001748     -0.003693
     -5.70595     -5.77495     -2.11612        -0.000217      0.001701     -0.003698
      0.00000    -11.37759     -4.33103        -0.005565      0.092057     -0.130615
     -3.80397    -11.37759     -4.33103         0.003638      0.027404     -0.032341
      0.00000     -2.86130     -4.46207         0.000161     -0.000801      0.030291
     -3.80397     -2.86130     -4.46207        -0.000607      0.002355      0.031567
      0.00000    -13.46416     -6.89245        -0.001681      0.034958     -0.081016
     -3.80397    -13.46416     -6.89245         0.001212      0.036463     -0.078988
      0.00000     -0.75094     -9.07649         0.000062      0.029984     -0.008531
     -3.80397     -0.75094     -9.07649        -0.000075      0.030012     -0.008395
      0.00000     -4.49656     -9.95318        -0.000851     -0.027570     -0.025846
     -3.80397     -4.49656     -9.95318         0.000779     -0.027295     -0.025864
     -1.90198    -12.56389     -2.02425        -0.002371     -0.018447     -0.066478
     -5.70595    -12.56389     -2.02425         0.000008     -0.017997     -0.070979
     -1.90198    -15.63441     -0.48619         0.000230      0.000050      0.058842
     -5.70595    -15.63441     -0.48619        -0.000112      0.001030      0.058761
     -1.90198     -0.23973     -6.10835         0.000223     -0.001231      0.056762
     -5.70595     -0.23973     -6.10835        -0.000274     -0.000390      0.056792
      0.00000     -8.04924    -10.68880        -0.000360     -0.005134      0.000997
     -3.80397     -8.04924    -10.68880         0.000388     -0.004297      0.001112
     -1.90198     -3.31025     -7.64640         0.000399      0.018905     -0.071811
     -5.70595     -3.31025     -7.64640        -0.000331      0.018645     -0.070504
      0.00000     -7.82491     -5.06664        -0.005720     -0.059126     -0.043803
     -3.80397     -7.82491     -5.06664         0.003676     -0.002148     -0.011864
      0.00000    -15.12320     -3.45433        -0.000057     -0.032076     -0.007339
     -3.80397    -15.12320     -3.45433         0.000095     -0.030491     -0.007731
     -1.90198    -10.09920     -7.73828        -0.097656     -0.018571     -0.116081
     -5.70595    -10.09920     -7.73828         0.011025     -0.004254     -0.037785
      0.00000     -2.40998     -1.27029        -0.000011     -0.033814     -0.074624
     -3.80397     -2.40998     -1.27029         0.000002     -0.033481     -0.074630
     -0.01121     -9.90326     -6.22186         0.136947     -0.028433      0.275572
     -3.80397     -9.90326     -6.20530        -0.040671     -0.024073      0.034008
      0.00000    -14.01835     -1.12719        -0.000558      0.042473      0.005488
     -3.80397    -14.01835     -1.12719         0.001081      0.043462      0.006926
      0.00000     -5.97089     -0.58314        -0.000557      0.031145     -0.012397
     -3.80397     -5.97089     -0.58314         0.000559      0.030255     -0.012024
      0.00000     -1.85580     -6.74934        -0.000311     -0.042710      0.009689
     -3.80397     -1.85580     -6.74934         0.000239     -0.043226      0.010652
     -1.90198    -13.48898     -4.86312         0.008799      0.048352      0.144681
     -5.70595    -13.48898     -4.86312        -0.008822      0.052381      0.140402
     -1.90198     -2.38517    -10.48528         0.000051     -0.041848      0.135828
     -5.70595     -2.38517    -10.48528        -0.000026     -0.042010      0.135941
     -1.90198     -1.35684     -3.04095        -0.000079      0.037788     -0.033066
     -5.70595     -1.35684     -3.04095        -0.000269      0.037604     -0.033252
     -1.90198    -14.51730     -8.66310         0.000023     -0.040201     -0.032413
     -5.70595    -14.51730     -8.66310        -0.000276     -0.038081     -0.032496
     -1.90198     -5.24145     -5.25783         0.001370     -0.012503     -0.011119
     -5.70595     -5.24145     -5.25783        -0.001428     -0.010745     -0.012062
     -1.90198    -10.63269    -10.87999         0.000086      0.005828     -0.021479
     -5.70595    -10.63269    -10.87999         0.000145      0.008568     -0.014018
     -1.90198     -8.99086     -2.95354         0.006650      0.006325      0.001527
     -5.70595     -8.99086     -2.95354        -0.008316      0.003331     -0.003547
     -1.90198     -6.88328     -8.57570        -0.000990      0.001185      0.003098
     -5.70595     -6.88328     -8.57570         0.000593     -0.006685      0.006990
 -----------------------------------------------------------------------------------
    total drift:                                0.001160     -0.000036     -0.004277
```

## Frequencies at the wave vectors that the supercell holds, in THz

(0.500, 0.000, 0.000): 0.83 0.89 1.06 1.08 1.19 1.33 1.34 1.35 1.36 1.37 1.50 1.52 2.16 2.19 2.28 2.41 2.49 2.52 2.59 2.60 2.65 2.66 2.69 2.70 2.80 2.92 2.96 3.22 3.35 3.40 3.68 3.84 3.98 4.00 4.01 4.05 4.11 4.32 4.37 4.57 4.88 4.89 5.02 5.21 5.35 5.40 5.88 5.99 6.06 6.10 6.11 6.12 6.32 6.40 6.81 7.01 7.29 7.30 7.31 7.44 7.61 7.70 7.83 7.96 8.01 8.28 8.52 8.55 8.70 8.76 8.84 9.14 9.15 9.16 9.33 9.36 9.77 9.79 9.84 9.84 10.49 10.50 10.76 10.77
